# A shear to the peak of the stress for F1-1: LiScAlPbBr9

Its self-consistent runs, the preliminary ones and those for corrections included. Energies and band edges depend on the cutoff and k-points, and different programs and functionals share no zero. A gap that is reported also takes in k-points off these meshes
| Program | Functional | Cutoff (eV) | Cell | Å³/atom | k-points | Energy (eV) | Band edges on its mesh (eV) | Pressure (GPa) | Largest force (eV/Å) |
| --- | --- | --- | --- | --- | --- | --- | --- | --- | --- |
| Our DFT code | r2scan+rvv10 | 500 | Li2Pb2Sc2Al2Br18 | 30.860 | 10 | −79890.57810 | 1.8592 5.3053 | −0.002 | 0.0020 |
| Our DFT code | r2scan+rvv10 | 500 | Li2Pb2Sc2Al2Br18 | 30.860 | 26 | −79890.57826 | 1.8592 5.3037 | −0.002 | 0.0020 |
| Our DFT code | r2scan+rvv10 | 500 | Li2Pb2Sc2Al2Br18 | 30.860 | 13 | −79890.57664 | 1.8556 5.3047 | 0.001 | 0.0008 |
| Our DFT code | r2scan+rvv10 | 500 | Li2Pb2Sc2Al2Br18 | 31.169 | 13 | −79890.57067 | 1.7610 5.2135 | −0.132 | 0.0011 |
| Our DFT code | r2scan+rvv10 | 500 | Li2Pb2Sc2Al2Br18 | 31.169 | 13 | −79890.57002 | 1.7484 5.2043 | −0.142 | 0.0026 |
| Our DFT code | r2scan+rvv10 | 500 | Li2Pb2Sc2Al2Br18 | 31.169 | 13 | −79890.57162 | 1.7453 5.2076 | −0.100 | 0.0013 |
| Our DFT code | r2scan+rvv10 | 500 | Li2Pb2Sc2Al2Br18 | 30.860 | 13 | −79890.57473 | 1.8550 5.3096 | 0.012 | 0.0014 |
| Our DFT code | r2scan+rvv10 | 500 | Li2Pb2Sc2Al2Br18 | 30.860 | 13 | −79890.57457 | 1.8521 5.3039 | 0.006 | 0.0016 |
| Our DFT code | r2scan+rvv10 | 500 | Li2Pb2Sc2Al2Br18 | 30.853 | 13 | −79890.57673 | 1.8602 5.3075 | −0.000 | 0.0021 |
| Our DFT code | r2scan+rvv10 | 500 | Li2Pb2Sc2Al2Br18 | 30.829 | 13 | −79890.55669 | 1.8620 5.3190 | 0.028 | 0.0023 |
| Our DFT code | r2scan+rvv10 | 500 | Li2Pb2Sc2Al2Br18 | 30.905 | 13 | −79890.55733 | 1.8370 5.2970 | 0.001 | 0.0009 |
| Our DFT code | r2scan+rvv10 | 500 | Li2Pb2Sc2Al2Br18 | 30.913 | 13 | −79890.55737 | 1.8350 5.2948 | −0.001 | 0.0018 |
| Our DFT code | r2scan+rvv10 | 500 | Li2Pb2Sc2Al2Br18 | 30.992 | 13 | −79890.51691 | 1.7998 5.2729 | 0.017 | 0.0003 |
| Our DFT code | r2scan+rvv10 | 500 | Li2Pb2Sc2Al2Br18 | 31.036 | 13 | −79890.52044 | 1.7869 5.2594 | 0.005 | 0.0019 |
| Our DFT code | r2scan+rvv10 | 500 | Li2Pb2Sc2Al2Br18 | 31.051 | 13 | −79890.52163 | 1.7842 5.2538 | −0.001 | 0.0023 |
| Our DFT code | r2scan+rvv10 | 500 | Li2Pb2Sc2Al2Br18 | 31.045 | 13 | −79890.52166 | 1.7873 5.2556 | 0.001 | 0.0019 |
| Our DFT code | r2scan+rvv10 | 500 | Li2Pb2Sc2Al2Br18 | 30.882 | 13 | −79890.56928 | 1.8475 5.3006 | −0.005 | 0.0016 |
| Our DFT code | r2scan+rvv10 | 500 | Li2Pb2Sc2Al2Br18 | 30.869 | 13 | −79890.56931 | 1.8515 5.3045 | −0.000 | 0.0019 |
| Our DFT code | r2scan+rvv10 | 500 | Li2Pb2Sc2Al2Br18 | 30.953 | 13 | −79890.53759 | 1.8174 5.2850 | 0.010 | 0.0012 |
| Our DFT code | r2scan+rvv10 | 500 | Li2Pb2Sc2Al2Br18 | 30.978 | 13 | −79890.53813 | 1.8095 5.2775 | 0.002 | 0.0020 |
| Our DFT code | r2scan+rvv10 | 500 | Li2Pb2Sc2Al2Br18 | 30.985 | 13 | −79890.53824 | 1.8080 5.2757 | 0.001 | 0.0022 |
| Our DFT code | r2scan+rvv10 | 500 | Li2Pb2Sc2Al2Br18 | 30.949 | 13 | −79890.54796 | 1.8215 5.2860 | 0.001 | 0.0012 |
| Our DFT code | r2scan+rvv10 | 500 | Li2Pb2Sc2Al2Br18 | 31.022 | 13 | −79890.52906 | 1.7939 5.2641 | −0.000 | 0.0004 |
| Our DFT code | r2scan+rvv10 | 500 | Li2Pb2Sc2Al2Br18 | 31.022 | 13 | −79890.52916 | 1.7946 5.2640 | −0.001 | 0.0017 |
